# Searches of neighbouring compositions: Mg3TeI10

DFT here is VASP in r²SCAN+rVV10. “The potential” is a learned interatomic potential.

Mg2TeI8, as DFT relaxed it:
C2/c; a 27.961, b 8.406, c 7.209, α 90.0, β 99.7, γ 90.0
Mg 8f 0.750 0.625 0.750
Te 4e 0.000 0.157 0.250
I 8f 0.691 0.623 0.378
I 8f 0.563 0.876 0.452
I 8f 0.936 0.873 0.038
I 8f 0.689 0.874 0.877
Mg has 6 I at 2.91–2.94 Å; Te has 6 I at 2.78–3.21 Å.

The relaxation of Mg2TeI8 on the coarser k-mesh, printed by the script:
step   energy/eV  volume/Å³  force/(eV/Å)  pressure/GPa  cycles
   1  -471.78064    808.363        0.1953         0.882      10
   2  -471.81992    824.633        0.2001         0.535       8
   3  -471.85216    835.071        0.0242         0.026       9

VASP's OSZICAR for Mg2TeI8, on the final 3×3×2 k-mesh:
       N       E                     dE             d eps       ncg     rms          rms(c)
DAV:   1    -0.472096355613E+03   -0.47210E+03   -0.43322E+00  2100   0.664E+00    0.466E+00
DAV:   2    -0.471936280788E+03    0.16007E+00   -0.45559E-01  2250   0.187E+00    0.629E+00
DAV:   3    -0.471940150399E+03   -0.38696E-02   -0.52837E-02  2730   0.502E-01    0.517E+00
DAV:   4    -0.471922753836E+03    0.17397E-01   -0.29307E-02  2385   0.450E-01    0.190E+00
DAV:   5    -0.471923078798E+03   -0.32496E-03   -0.10051E-02  2580   0.216E-01    0.690E-01
DAV:   6    -0.471922974096E+03    0.10470E-03   -0.38942E-04  2535   0.491E-02    0.548E-01
DAV:   7    -0.471922855450E+03    0.11865E-03   -0.24341E-04  3120   0.466E-02    0.262E-01
DAV:   8    -0.471922843653E+03    0.11798E-04   -0.23962E-04  2520   0.388E-02    0.958E-02
DAV:   9    -0.471922848784E+03   -0.51317E-05   -0.38135E-05  2400   0.163E-02
   1 F= -.47192285E+03 E0= -.47192285E+03  d E =-.967903E-12

Mg4TeI12, as DFT relaxed it:
P-1; a 7.171, b 12.734, c 13.964, α 81.1, β 84.4, γ 90.0
Mg 2i 0.250 0.585 0.000
Mg 2i 0.499 0.167 0.501
Mg 2i 0.000 0.667 0.499
Mg 1h 0.500 0.500 0.500
Mg 1b 0.000 0.000 0.500
Te 2i 0.750 0.770 0.000
I 2i 0.309 0.647 0.620
I 2i 0.810 0.479 0.621
I 2i 0.310 0.979 0.621
I 2i 0.191 0.855 0.378
I 2i 0.389 0.725 0.124
I 2i 0.401 0.400 0.123
I 2i 0.382 0.063 0.126
I 2i 0.111 0.767 0.875
I 2i 0.811 0.812 0.619
I 2i 0.310 0.314 0.620
I 2i 0.900 0.558 0.123
I 2i 0.883 0.895 0.125
Mg has 6 I at 2.89–2.97 Å; Te has 6 I at 2.77–3.21 Å.

The relaxation of Mg4TeI12 on the coarser k-mesh, printed by the script:
step   energy/eV  volume/Å³  force/(eV/Å)  pressure/GPa  cycles
   1  -696.88791    1211.67         0.187         0.936      10
   2  -696.94936   1236.046        0.1907         0.594      11
   3  -697.02809   1244.931        0.0851         0.246      10
   4  -697.04247   1253.441        0.0106         0.003      10

VASP's OSZICAR for Mg4TeI12, on the final 3×2×2 k-mesh:
       N       E                     dE             d eps       ncg     rms          rms(c)
DAV:   1    -0.697623237864E+03   -0.69762E+03   -0.68605E+00  2520   0.711E+00    0.600E+00
DAV:   2    -0.697399836833E+03    0.22340E+00   -0.77091E-01  2640   0.204E+00    0.684E+00
DAV:   3    -0.697391320962E+03    0.85159E-02   -0.90433E-02  3105   0.566E-01    0.541E+00
DAV:   4    -0.697360457367E+03    0.30864E-01   -0.60724E-02  2970   0.652E-01    0.107E+00
DAV:   5    -0.697363444270E+03   -0.29869E-02   -0.35234E-02  2955   0.330E-01    0.619E-01
DAV:   6    -0.697363158788E+03    0.28548E-03   -0.97031E-04  2880   0.682E-02    0.573E-01
DAV:   7    -0.697362805795E+03    0.35299E-03   -0.69235E-04  2775   0.546E-02    0.179E-01
DAV:   8    -0.697362799217E+03    0.65771E-05   -0.81451E-04  2895   0.520E-02    0.171E-01
DAV:   9    -0.697362784611E+03    0.14606E-04   -0.12055E-04  2715   0.246E-02    0.781E-02
DAV:  10    -0.697362786461E+03   -0.18501E-05   -0.21941E-05  1860   0.825E-03
   1 F= -.69736279E+03 E0= -.69736279E+03  d E =-.138140E-18

MgTeI6, as DFT relaxed it:
P-31c; a 7.279, b 7.279, c 13.587, α 90.0, β 90.0, γ 120.0
Mg 2a 0.000 0.000 0.250
Te 2d 0.667 0.333 0.250
I 12i 0.680 0.672 0.124
Mg has 6 I at 2.91 Å; Te has 6 I at 2.96 Å.

The relaxation of MgTeI6 on the coarser k-mesh, printed by the script:
step   energy/eV  volume/Å³  force/(eV/Å)  pressure/GPa  cycles
   1  -359.30223    600.216        0.1419         1.005      14
   2  -359.33606    612.297         0.145         0.675       8
   3  -359.36503    623.427        0.0049         0.016       9

VASP's OSZICAR for MgTeI6, on the final 4×4×2 k-mesh:
       N       E                     dE             d eps       ncg     rms          rms(c)
DAV:   1    -0.359542135998E+03   -0.35954E+03   -0.32108E+00  1216   0.727E+00    0.413E+00
DAV:   2    -0.359365971384E+03    0.17616E+00   -0.40488E-01  1240   0.232E+00    0.645E+00
DAV:   3    -0.359374730390E+03   -0.87590E-02   -0.52696E-02  1424   0.637E-01    0.540E+00
DAV:   4    -0.359366834534E+03    0.78959E-02   -0.11242E-02  1344   0.362E-01    0.270E+00
DAV:   5    -0.359365753113E+03    0.10814E-02   -0.63985E-03  1336   0.239E-01    0.101E+00
DAV:   6    -0.359365710030E+03    0.43083E-04   -0.63437E-04  1344   0.676E-02    0.816E-01
DAV:   7    -0.359365624161E+03    0.85868E-04   -0.54074E-05  1312   0.254E-02    0.718E-01
DAV:   8    -0.359365434621E+03    0.18954E-03   -0.76403E-04  1472   0.958E-02    0.302E-01
DAV:   9    -0.359365459639E+03   -0.25018E-04   -0.15136E-04  1256   0.392E-02    0.194E-01
DAV:  10    -0.359365482438E+03   -0.22799E-04   -0.28102E-05  1304   0.173E-02    0.110E-01
DAV:  11    -0.359365473128E+03    0.93099E-05   -0.55759E-06   880   0.922E-03    0.686E-02
DAV:  12    -0.359365466966E+03    0.61619E-05   -0.45175E-06   896   0.731E-03    0.298E-02
DAV:  13    -0.359365464180E+03    0.27868E-05   -0.29649E-06   728   0.544E-03
   1 F= -.35936546E+03 E0= -.35936546E+03  d E =-.741958E-15

Mg6TeI16, as DFT relaxed it:
P-1; a 7.196, b 8.379, c 14.396, α 98.2, β 104.3, γ 90.0
Mg 2i 0.000 0.277 0.000
Mg 2i 0.751 0.124 0.500
Mg 2i 0.250 0.374 0.500
Te 1d 0.500 0.000 0.000
I 2i 0.640 0.404 0.620
I 2i 0.089 0.469 0.871
I 2i 0.386 0.279 0.122
I 2i 0.645 0.905 0.620
I 2i 0.101 0.970 0.877
I 2i 0.386 0.781 0.122
I 2i 0.144 0.654 0.620
I 2i 0.144 0.154 0.621
Mg has 6 I at 2.80–3.10 Å; Te has 6 I at 2.96 Å.

The relaxation of Mg6TeI16 on the coarser k-mesh, printed by the script:
step   energy/eV  volume/Å³  force/(eV/Å)  pressure/GPa  cycles
   1  -461.10521     808.43        0.1887         0.801      11
   2  -461.13773    824.695        0.1867         0.438       8
   3  -461.16192    831.884        0.0111         0.018       9

VASP's OSZICAR for Mg6TeI16, on the final 4×3×2 k-mesh:
       N       E                     dE             d eps       ncg     rms          rms(c)
DAV:   1    -0.461371848120E+03   -0.46137E+03   -0.45684E+00  2940   0.671E+00    0.457E+00
DAV:   2    -0.461244350581E+03    0.12750E+00   -0.45431E-01  3330   0.180E+00    0.557E+00
DAV:   3    -0.461239952810E+03    0.43978E-02   -0.46077E-02  3810   0.482E-01    0.455E+00
DAV:   4    -0.461216975760E+03    0.22977E-01   -0.38613E-02  3435   0.589E-01    0.122E+00
DAV:   5    -0.461218550362E+03   -0.15746E-02   -0.22526E-02  3630   0.303E-01    0.578E-01
DAV:   6    -0.461218433877E+03    0.11649E-03   -0.60908E-04  3555   0.631E-02    0.538E-01
DAV:   7    -0.461218286130E+03    0.14775E-03   -0.17162E-04  3390   0.356E-02    0.280E-01
DAV:   8    -0.461218229966E+03    0.56164E-04   -0.59685E-04  3465   0.642E-02    0.214E-01
DAV:   9    -0.461218216284E+03    0.13682E-04   -0.17585E-04  3330   0.352E-02    0.601E-02
DAV:  10    -0.461218219473E+03   -0.31895E-05   -0.16969E-05  3345   0.939E-03
   1 F= -.46121822E+03 E0= -.46121822E+03  d E =-.799280E-16

The lowest states of the two searches for Mg5Te2I18, in the potential:
group  atoms  Å³/atom  meV/atom
P321      25    36.37       0.0
P1        50    36.52      12.6
P1        50    36.29      13.4
R3c       50    36.40      13.6
P1        50    36.64      14.6
C2/c      50    36.26      16.1
P1        25    37.75      29.6
P1        25    38.39      31.5
P1        50    38.38      32.5
P1        25    36.41      32.9
P1        25    37.93      33.2
P1        50    37.08      34.3

The lowest of them:
P321; a 12.383, b 12.383, c 6.847, α 90.0, β 90.0, γ 120.0
Mg 1a 0.000 0.000 0.000
Mg 3e 0.000 0.670 0.000
Mg 1b 0.000 0.000 0.500
Te 2d 0.333 0.667 0.011
I 6g 0.224 0.443 0.762
I 6g 0.782 0.889 0.249
I 6g 0.548 0.439 0.747
Mg has 6 I at 2.86–2.94 Å; Te has 6 I at 2.92–2.94 Å.

The lowest states of the two searches for Mg4TeI12, in the potential:
group  atoms  Å³/atom  meV/atom
P-1       34    35.64       0.0
C2        17    35.66       0.5
C2        17    35.66       0.5
P1        34    35.61       0.5
C2        34    35.62       0.6
R3        17    35.58       0.8
R3        17    35.58       0.8
P1        34    35.64       0.8
P312      17    35.59       0.8
P1        34    35.61       1.0
C2        17    35.69       1.6
C2        17    35.63       1.9

The lowest of them:
P-1; a 7.159, b 12.433, c 13.823, α 98.6, β 95.0, γ 90.0
Mg 2i 0.750 0.415 0.000
Mg 2i 0.501 0.833 0.501
Mg 2i 0.001 0.334 0.500
Mg 1h 0.500 0.500 0.500
Mg 1b 0.000 0.000 0.500
Te 2i 0.250 0.229 0.000
I 2i 0.688 0.353 0.621
I 2i 0.188 0.520 0.622
I 2i 0.686 0.021 0.622
I 2i 0.813 0.146 0.378
I 2i 0.607 0.270 0.124
I 2i 0.594 0.600 0.125
I 2i 0.614 0.939 0.126
I 2i 0.894 0.229 0.876
I 2i 0.186 0.187 0.620
I 2i 0.687 0.686 0.622
I 2i 0.095 0.442 0.125
I 2i 0.114 0.102 0.126
Mg has 6 I at 2.87–2.93 Å; Te has 6 I at 2.74–3.19 Å.

The lowest states of the two searches for Mg2TeI8, in the potential:
group  atoms  Å³/atom  meV/atom
C2/c      22    36.74       0.0
P2/c      22    36.65       0.4
P1        22    36.72       0.8
P1        22    36.72       0.8
C2/c      22    36.80       1.3
P1        22    37.90      25.3
P2/m      11    36.79      28.9
C2/m      11    36.77      30.1
P2/c      22    36.21      30.9
P-1       11    36.74      31.1
P-1       11    36.90      31.7
P2/c      22    36.89      31.9

The lowest of them:
C2/c; a 27.601, b 8.292, c 7.167, α 90.0, β 99.7, γ 90.0
Mg 8f 0.750 0.625 0.750
Te 4e 0.000 0.156 0.250
I 8f 0.690 0.624 0.378
I 8f 0.562 0.878 0.452
I 8f 0.936 0.868 0.037
I 8f 0.689 0.875 0.877
Mg has 6 I at 2.90–2.92 Å; Te has 6 I at 2.75–3.20 Å.

The lowest states of the two searches for Mg5TeI14, in the potential:
group  atoms  Å³/atom  meV/atom
Cm        40    35.37       0.0
P-1       40    35.43       3.0
P-1       40    35.46       6.2
P-1       40    35.44       7.5
P1        20    35.43       7.7
P1        40    35.67      17.4
P1        40    35.53      18.5
P1        40    35.57      18.9
P-1       40    35.87      19.0
P1        20    35.84      19.5
P-1       40    35.57      19.6
P1        40    35.59      19.7

The lowest of them:
Cm; a 14.543, b 8.249, c 23.691, α 90.0, β 95.4, γ 90.0
Mg 4b 0.873 0.757 0.289
Mg 2a 0.538 0.000 0.857
Mg 4b 0.982 0.751 0.001
Mg 4b 0.587 0.761 0.712
Mg 2a 0.926 0.000 0.144
Mg 2a 0.538 0.500 0.857
Mg 2a 0.927 0.500 0.144
Te 2a 0.783 0.500 0.432
Te 2a 0.800 0.000 0.573
I 2a 0.889 0.000 0.931
I 4b 0.632 0.252 0.927
I 4b 0.755 0.259 0.645
I 2a 0.774 0.000 0.217
I 2a 0.686 0.000 0.785
I 4b 0.833 0.750 0.074
I 4b 0.944 0.249 0.788
I 2a 0.575 0.500 0.071
I 4b 0.896 0.250 0.503
I 2a 0.956 0.000 0.356
I 2a 0.641 0.500 0.499
I 4b 0.708 0.749 0.357
I 2a 0.505 0.000 0.643
I 4b 0.520 0.250 0.214
I 2a 0.890 0.500 0.930
I 2a 0.781 0.500 0.219
I 2a 0.685 0.500 0.778
I 2a 0.575 0.000 0.070
I 2a 0.961 0.500 0.360
I 2a 0.642 0.000 0.502
I 2a 0.512 0.500 0.639
Mg has 6 I at 2.76–3.05 Å; Te has 5 or 6 I at 2.71–3.23 Å.

The lowest states of the two searches for MgTeI6, in the potential:
group  atoms  Å³/atom  meV/atom
P-31c     16    37.51       0.0
P-31c     16    37.52       0.0
P1        32    37.63       2.0
C2        32    37.63       2.0
P-1       16    37.69       2.1
C2        24    37.60       2.5
R3         8    37.62       2.5
R3         8    37.62       2.5
R-3       16    37.61       2.7
P312      16    37.64       2.7
P312      16    37.64       2.7
P1        32    37.67       2.7

The lowest of them:
P-31c; a 7.197, b 7.197, c 13.381, α 90.0, β 90.0, γ 120.0
Mg 2a 0.000 0.000 0.250
Te 2d 0.667 0.333 0.250
I 12i 0.677 0.671 0.123
Mg has 6 I at 2.90 Å; Te has 6 I at 2.93 Å.

The lowest states of the two searches for Mg6TeI16, in the potential:
group  atoms  Å³/atom  meV/atom
P-1       23    35.15       0.0
Cm        23    35.21       0.5
P-1       23    35.20       1.0
P1        46    35.16       2.4
P1        46    35.21       2.9
P1        23    35.04       3.2
P1        46    39.40       9.9
P1        46    39.78      11.8
P1        46    38.45      13.4
P1        46    37.76      13.8
P1        46    38.32      14.1
P1        46    38.01      14.1

The lowest of them:
P1; a 7.148, b 8.288, c 14.243, α 81.6, β 75.7, γ 90.0
Mg 0.690 0.479 0.372
Mg 0.939 0.633 0.872
Mg 0.440 0.383 0.872
Mg 0.691 0.036 0.372
Mg 0.940 0.133 0.872
Mg 0.440 0.883 0.872
Te 0.191 0.757 0.372
I 0.049 0.353 0.994
I 0.596 0.289 0.244
I 0.331 0.163 0.751
I 0.785 0.225 0.501
I 0.302 0.478 0.496
I 0.045 0.852 0.994
I 0.589 0.788 0.250
I 0.334 0.664 0.751
I 0.302 0.975 0.496
I 0.793 0.727 0.494
I 0.546 0.102 0.993
I 0.547 0.603 0.994
I 0.079 0.037 0.249
I 0.833 0.414 0.751
I 0.079 0.540 0.249
I 0.833 0.913 0.751
Mg has 6 I at 2.78–3.08 Å; Te has 6 I at 2.93 Å.
